# Searches of neighbouring compositions: Co12PbO19

DFT here is VASP in r²SCAN+rVV10. “The potential” is a learned interatomic potential.

PbO2, as DFT relaxed it:
P42/mnm; a 4.964, b 4.964, c 3.413, α 90.0, β 90.0, γ 90.0
Pb 2a 0.000 0.000 0.000
O 4f 0.307 0.307 0.000
Pb has 6 O at 2.16–2.18 Å.

The relaxation of PbO2 on the coarser k-mesh, printed by the script:
step   energy/eV  volume/Å³  force/(eV/Å)  pressure/GPa  cycles
   1  -140.24211     85.017        0.0891         -1.02       9
   2  -140.24897     84.122        0.0162         0.037      10

VASP's OSZICAR for PbO2, on the final 7×5×5 k-mesh:
       N       E                     dE             d eps       ncg     rms          rms(c)
DAV:   1    -0.140243327415E+03   -0.14024E+03   -0.12698E+00  3360   0.169E+01    0.930E-01
DAV:   2    -0.140243872631E+03   -0.54522E-03   -0.63475E-02  4072   0.312E+00    0.488E-01
DAV:   3    -0.140244463064E+03   -0.59043E-03   -0.38542E-03  3472   0.813E-01    0.128E-01
DAV:   4    -0.140244632276E+03   -0.16921E-03   -0.42183E-04  3864   0.206E-01    0.272E-02
DAV:   5    -0.140244623291E+03    0.89850E-05   -0.53127E-05  3728   0.153E-01    0.839E-03
DAV:   6    -0.140244625646E+03   -0.23542E-05   -0.41159E-06  2448   0.214E-02    0.327E-03
DAV:   7    -0.140244624386E+03    0.12599E-05   -0.84932E-07  1736   0.114E-02
   1 F= -.14024462E+03 E0= -.14024462E+03  d E =-.158590E-05

The lowest of them:
P-1; a 5.647, b 6.641, c 7.041, α 81.5, β 78.5, γ 77.8
Co 2i 0.179 0.311 0.976
Co 2i 0.320 0.688 0.032
Co 2i 0.079 0.006 0.681
Co 2i 0.421 0.002 0.317
Pb 2i 0.220 0.552 0.573
O 2i 0.078 0.520 0.149
O 2i 0.411 0.482 0.855
O 2i 0.103 0.149 0.426
O 2i 0.390 0.855 0.572
O 2i 0.272 0.167 0.754
O 2i 0.231 0.834 0.249
O 2i 0.067 0.832 0.907
O 2i 0.437 0.168 0.091
Co has 6 O at 1.80–1.93 Å; Pb has 6 O at 2.38–2.73 Å.

The lowest of them:
P1; a 4.849, b 5.549, c 6.487, α 103.5, β 110.0, γ 92.5
Co 0.299 0.609 0.600
Co 0.684 0.428 0.382
Co 0.500 0.021 0.987
Co 0.884 0.830 0.779
Co 0.030 0.446 0.992
Pb 0.166 0.984 0.364
O 0.397 0.336 0.091
O 0.197 0.935 0.692
O 0.995 0.571 0.303
O 0.787 0.136 0.894
O 0.572 0.745 0.495
O 0.202 0.838 0.048
O 0.985 0.503 0.681
O 0.745 0.096 0.289
O 0.613 0.705 0.885
O 0.445 0.318 0.521
Co has 5 or 6 O at 1.83–2.19 Å; Pb has 6 O at 2.06–2.44 Å.

The lowest of them:
R3; a 4.827, b 4.827, c 26.587, α 90.0, β 90.0, γ 120.0
Co 3a 0.667 0.333 0.174
Co 3a 0.333 0.667 0.088
Co 3a 0.333 0.667 0.242
Co 3a 0.000 0.000 0.242
Co 3a 0.000 0.000 0.093
Co 3a 0.667 0.333 0.080
Pb 3a 0.667 0.333 0.317
O 9b 0.666 0.731 0.284
O 9b 0.977 0.343 0.124
O 9b 0.682 0.984 0.050
O 9b 0.668 0.000 0.207
Co has 6 O at 1.83–1.99 Å; Pb has 6 O at 2.12–2.30 Å.

The lowest of them:
P-1; a 4.867, b 6.659, c 7.180, α 114.9, β 96.2, γ 104.2
Co 2i 0.901 0.798 0.800
Co 1d 0.500 0.000 0.000
Co 2i 0.700 0.393 0.405
Pb 2i 0.793 0.721 0.221
O 2i 0.857 0.099 0.930
O 2i 0.746 0.095 0.267
O 2i 0.459 0.303 0.133
O 2i 0.337 0.302 0.470
O 2i 0.051 0.501 0.330
Co has 6 O at 1.88–1.93 Å; Pb has 6 O at 2.42–2.62 Å.

The lowest of them:
P-1; a 4.840, b 6.084, c 8.361, α 91.4, β 97.3, γ 103.1
Co 1d 0.500 0.000 0.000
Co 2i 0.290 0.571 0.072
Co 2i 0.429 0.854 0.353
Co 2i 0.855 0.717 0.208
Pb 2i 0.059 0.289 0.360
O 2i 0.496 0.581 0.277
O 2i 0.067 0.556 0.861
O 2i 0.781 0.153 0.855
O 2i 0.922 0.318 0.594
O 2i 0.598 0.856 0.570
O 2i 0.640 0.708 0.004
O 2i 0.752 0.991 0.253
Co has 6 O at 1.86–2.31 Å; Pb has 5 O at 2.08–2.40 Å.

The lowest of them:
P1; a 5.570, b 6.614, c 7.542, α 83.8, β 79.6, γ 89.5
Co 0.016 0.036 0.901
Co 0.851 0.031 0.567
Co 0.181 0.039 0.235
Co 0.518 0.026 0.901
Co 0.351 0.033 0.567
Co 0.683 0.767 0.236
Co 0.681 0.315 0.204
Pb 0.212 0.522 0.015
Pb 0.134 0.589 0.466
Pb 0.594 0.443 0.652
O 0.453 0.532 0.231
O 0.130 0.182 0.443
O 0.970 0.194 0.099
O 0.915 0.875 0.372
O 0.793 0.183 0.773
O 0.232 0.888 0.029
O 0.074 0.889 0.693
O 0.900 0.527 0.250
O 0.625 0.201 0.460
O 0.454 0.192 0.096
O 0.387 0.877 0.371
O 0.304 0.185 0.773
O 0.748 0.870 0.003
O 0.568 0.884 0.693
Co has 5 or 6 O at 1.79–2.03 Å; Pb has 3 to 6 O at 2.24–2.74 Å.

The lowest of them:
P1; a 4.864, b 7.189, c 9.166, α 86.0, β 84.9, γ 83.6
Co 0.984 0.762 0.751
Co 0.489 0.873 0.618
Co 0.986 0.004 0.497
Co 0.486 0.136 0.376
Co 0.988 0.250 0.245
Co 0.487 0.379 0.122
Co 0.987 0.503 0.997
Co 0.490 0.628 0.871
Pb 0.571 0.813 0.188
Pb 0.417 0.174 0.824
Pb 0.051 0.462 0.541
O 0.175 0.773 0.560
O 0.682 0.900 0.431
O 0.187 0.023 0.311
O 0.300 0.860 0.809
O 0.184 0.273 0.058
O 0.677 0.146 0.186
O 0.289 0.112 0.565
O 0.786 0.987 0.684
O 0.682 0.396 0.934
O 0.181 0.523 0.807
O 0.797 0.237 0.434
O 0.288 0.362 0.309
O 0.687 0.647 0.683
O 0.793 0.483 0.184
O 0.296 0.609 0.059
O 0.788 0.734 0.939
Co has 6 O at 1.88–1.93 Å; Pb has 6 O at 2.40–2.65 Å.

The lowest states of the two searches for Co9PbO14, in the potential:
group  atoms  Å³/atom  meV/atom
P1        24     9.85       0.0
P1        24     9.86       0.0
P-1       48     9.91       1.5
P-1       48     9.85       1.5
P-1       48     9.85       1.5
P-1       48     9.87       3.2
P1        48     9.67       4.7
P1        48     9.74       9.4
P1        48     9.68      11.0
P-1       48     9.92      15.0
P1        48     9.92      16.7
P1        48     9.94      18.2

The lowest of them:
P1; a 6.125, b 6.202, c 7.465, α 104.9, β 110.3, γ 105.4
Co 0.286 0.680 0.475
Co 0.330 0.820 0.067
Co 0.652 0.158 0.930
Co 0.218 0.213 0.643
Co 0.064 0.073 0.218
Co 0.643 0.641 0.926
Co 0.351 0.363 0.072
Co 0.930 0.932 0.791
Co 0.786 0.783 0.353
Pb 0.738 0.325 0.514
O 0.135 0.927 0.417
O 0.297 0.502 0.871
O 0.110 0.342 0.441
O 0.007 0.212 0.017
O 0.281 0.079 0.852
O 0.589 0.816 0.748
O 0.434 0.663 0.279
O 0.573 0.338 0.726
O 0.399 0.175 0.242
O 0.716 0.924 0.152
O 0.985 0.791 0.986
O 0.905 0.681 0.571
O 0.694 0.494 0.126
O 0.877 0.067 0.584
Co has 4 to 6 O at 1.86–2.11 Å; Pb has 4 O at 2.03–2.15 Å.

The lowest states of the two searches for Co11PbO18, in the potential:
group  atoms  Å³/atom  meV/atom
P1        60     8.94       0.0
P-1       60     8.95       1.9
P1        60     8.88       2.0
P1        60     8.89       2.2
P1        60     8.88       3.3
P-1       60     8.93       3.4
P1        60     8.88       4.6
P1        60     8.88       4.9
P1        60     8.89       6.2
P1        60     8.88       6.3
P1        60     8.92       8.1
P1        60     8.90       8.9

The lowest of them:
P1; a 4.851, b 7.079, c 15.682, α 84.9, β 89.9, γ 90.0
Co 0.496 0.344 0.069
Co 0.999 0.158 0.117
Co 0.998 0.653 0.438
Co 0.997 0.352 0.241
Co 0.498 0.348 0.403
Co 0.999 0.153 0.436
Co 0.497 0.153 0.275
Co 0.002 0.839 0.242
Co 0.504 0.648 0.281
Co 0.000 0.636 0.097
Co 0.498 0.849 0.403
Co 0.997 0.851 0.564
Co 0.498 0.655 0.598
Co 0.495 0.134 0.916
Co 0.498 0.851 0.725
Co 0.993 0.849 0.886
Co 0.493 0.662 0.930
Co 0.999 0.656 0.758
Co 0.998 0.350 0.563
Co 0.495 0.352 0.722
Co 0.994 0.160 0.758
Co 0.498 0.154 0.597
Pb 0.497 0.864 0.079
Pb 0.988 0.359 0.911
O 0.797 0.252 0.338
O 0.648 0.599 0.391
O 0.347 0.399 0.291
O 0.651 0.899 0.290
O 0.838 0.598 0.228
O 0.148 0.401 0.451
O 0.298 0.731 0.185
O 0.150 0.098 0.228
O 0.885 0.906 0.128
O 0.690 0.253 0.175
O 0.309 0.120 0.053
O 0.848 0.902 0.452
O 0.198 0.748 0.341
O 0.644 0.590 0.044
O 0.792 0.227 0.018
O 0.700 0.251 0.500
O 0.350 0.100 0.388
O 0.157 0.394 0.125
O 0.298 0.752 0.826
O 0.135 0.092 0.870
O 0.847 0.906 0.773
O 0.153 0.406 0.772
O 0.346 0.103 0.709
O 0.661 0.895 0.942
O 0.797 0.254 0.660
O 0.648 0.603 0.709
O 0.348 0.404 0.610
O 0.199 0.753 0.662
O 0.848 0.602 0.550
O 0.387 0.404 0.951
O 0.693 0.254 0.818
O 0.147 0.101 0.549
O 0.296 0.753 0.501
O 0.186 0.749 0.987
O 0.826 0.618 0.870
O 0.646 0.903 0.613
Co has 4 or 6 O at 1.85–2.19 Å; Pb has 6 O at 2.04–2.32 Å.

The lowest of them:
P1; a 7.330, b 7.961, c 11.234, α 82.9, β 84.4, γ 81.3
Co 0.088 0.126 0.398
Co 0.510 0.409 0.119
Co 0.725 0.062 0.458
Co 0.822 0.695 0.132
Co 0.370 0.437 0.428
Co 0.755 0.464 0.335
Co 0.407 0.793 0.457
Co 0.850 0.039 0.168
Co 0.234 0.090 0.084
Co 0.449 0.175 0.319
Co 0.145 0.356 0.189
Co 0.023 0.736 0.359
Co 0.582 0.634 0.899
Co 0.010 0.914 0.613
Co 0.230 0.567 0.970
Co 0.322 0.193 0.628
Co 0.877 0.934 0.930
Co 0.289 0.800 0.769
Co 0.353 0.540 0.659
Co 0.744 0.640 0.544
Co 0.940 0.690 0.815
Co 0.640 0.867 0.686
Pb 0.404 0.782 0.173
Pb 0.889 0.314 0.961
Pb 0.477 0.157 0.888
Pb 0.852 0.302 0.638
O 0.319 0.991 0.363
O 0.725 0.253 0.108
O 0.137 0.353 0.020
O 0.540 0.392 0.287
O 0.217 0.316 0.348
O 0.487 0.203 0.477
O 0.630 0.606 0.064
O 0.383 0.218 0.161
O 0.679 0.048 0.304
O 0.914 0.479 0.202
O 0.049 0.140 0.231
O 0.277 0.545 0.134
O 0.658 0.690 0.274
O 0.848 0.252 0.426
O 0.721 0.921 0.075
O 0.975 0.817 0.205
O 0.908 0.554 0.423
O 0.279 0.666 0.369
O 0.965 0.933 0.447
O 0.807 0.509 0.836
O 0.246 0.775 0.607
O 0.602 0.870 0.520
O 0.040 0.900 0.784
O 0.711 0.827 0.848
O 0.982 0.699 0.981
O 0.119 0.117 0.570
O 0.877 0.730 0.655
O 0.190 0.584 0.801
O 0.409 0.995 0.728
O 0.518 0.669 0.737
O 0.773 0.047 0.624
O 0.013 0.046 0.020
O 0.348 0.761 0.931
O 0.456 0.313 0.711
O 0.513 0.554 0.516
O 0.220 0.424 0.572
O 0.778 0.150 0.856
O 0.468 0.438 0.952
Co has 4 to 6 O at 1.81–2.16 Å; Pb has 4 or 5 O at 2.00–2.63 Å; Co–Pb contacts of 2.70 Å.
